# Thermal conductivity of the lattice: AlCrGaAgBr8O, polymorph S87

The nominal charges in AlCrGaAgBr8O are Al +3, Cr +3, Ga +3, Ag +1, Br -1 and O -2.

Thermal conductivity of the lattice of polymorph S87, from three-phonon and isotope scattering in the learned potential (phono3py, relaxation times, with the terms between branches)
| T (K) | Mean over directions (W/(m K)) | Share from coherence between branches |
| --- | --- | --- |
| 100 | 0.433 | 11% |
| 200 | 0.274 | 27% |
| 300 | 0.229 | 40% |
| 600 | 0.197 | 64% |
| 900 | 0.198 | 76% |

At 300 K, in W/(m K)
| Mean | Error bar | Along a | Along b | Along c | Mean with 30 nm grains |
| --- | --- | --- | --- | --- | --- |
| 0.23 | ±0.04 | 0.273 | 0.188 | 0.238 | 0.192 |

Sources of the error bar of S87, added in quadrature
| Source | Arithmetic | Change (W/(m K)) |
| --- | --- | --- |
| Mesh, carried on to an endless one | (0.229 − 0.216)/(∛(224/90) − 1) | 0.037 |
| Range of the constants | 0.203 − 0.216 | −0.013 |

Diffusivity κ/C and effusivity √(κC) of S87, from the mean conductivity and the harmonic heat capacity
| T (K) | κ (W/(m K)) | C (MJ/(m³ K)) | Diffusivity (mm²/s) | Effusivity (W √s/(m² K)) |
| --- | --- | --- | --- | --- |
| 100 | 0.433 | 0.918 | 0.471 | 630 |
| 300 | 0.229 | 1.27 | 0.180 | 540 |
| 600 | 0.197 | 1.35 | 0.146 | 520 |

The modes of S87 at 300 K, with medians weighted by the heat carried as particles
| Median frequency (THz) | Speed (km/s) | Lifetime (ps) | Mean free path (nm) |
| --- | --- | --- | --- |
| 0.5 | 0.97 | 9.9 | 10.0 |

Anharmonicity of S87
| T (K) | Width ÷ frequency, capped at 100%, mean by heat capacity | Heat capacity in overdamped modes | Anharmonic share of the rms force |
| --- | --- | --- | --- |
| 100 | 1.5% | 0.0% | 19% |
| 300 | 4.1% | 0.0% | 31% |
| 600 | 7.9% | 0.0% | 52% |

Limits and warnings
The bar is the mean's alone, and covers the mesh and the range of the third-order constants, but those constants weren't tested against DFT for S87. It doesn't cover the harmonic supercell's size, four-phonon scattering, the shift of frequencies with temperature or defects, which may matter more.
The formula for the coherence counts beating within one layer, chain or molecular unit as flow, even where no force joins that unit to the next. So it can overstate the conductivity across weak bonds, and with it the mean, which the bar doesn't cover.
The potential has no spins, so magnetic order, its heat capacity and its coupling to the lattice are left out.
In S87 52% of the rms force at 600 K isn't harmonic, so its values at that temperature and above are rough.
For Ag in S87 59% of the rms force isn't harmonic at 300 K, so that element's motion is rough from there.
No separate long-range electric term is added to the phonons, so the splitting of longitudinal from transverse optical modes is missing at Γ and rough near it.
The values are for a perfect crystal, and assume that the phase survives at each temperature.

Wall time and hardware
The test of anharmonicity, the third-order constants and phono3py's three runs, in the learned potential, for S87 (26 atoms in the cell): 494 s on one H100 and 20 CPU cores, both shared with up to five other calculations.






Further known sources of error: the Lorentzian lines, which overstate the terms between branches.